# A search for the easiest hydrolysis for F1-1: GdHoScSnBr11

Its self-consistent runs, the preliminary ones and those for corrections included. Energies and band edges depend on the cutoff and k-points, and different programs and functionals share no zero
| Program | Functional | Cutoff (eV) | Cell | Å³/atom | k-points | Energy (eV) | Pressure (GPa) | Largest force (eV/Å) |
| --- | --- | --- | --- | --- | --- | --- | --- | --- |
| VASP | r2scan+rvv10 (spin, 4f in the core) | 500 | Ho2Br6 | 38.168 | 10 | −160.58061 |  | 0.0563 |
| VASP | r2scan+rvv10 (4f in the core) | 600 | Ho2Br6 | 33.964 | 7 | −160.69131 | 0.028 | 0.0045 |
| VASP | r2scan+rvv10 (4f in the core) | 600 | Ho2Br6 | 34.064 | 8 | −160.68708 | −0.004 | 0.0008 |
| VASP | r2scan+rvv10 (4f in the core) | 600 | Ho2Br6 | 34.064 | 27 | −160.69196 | 0.004 | 0.0028 |
| VASP | r2scan+rvv10 (spin) | 500 | Sc2Br6 | 32.650 | 5 | −121.11673 |  | 0.0430 |
| VASP | r2scan+rvv10 | 600 | Sc2Br6 | 30.027 | 4 | −121.20577 | −0.030 | 0.0059 |
| VASP | r2scan+rvv10 | 600 | Sc2Br6 | 30.011 | 4 | −121.20612 | 0.006 | 0.0011 |
| VASP | r2scan+rvv10 | 600 | Sc2Br6 | 30.011 | 18 | −121.20634 | 0.012 | 0.0021 |
| VASP | r2scan+rvv10 (spin) | 500 | Sn4Br8 | 33.691 | 8 | −211.73754 |  | 0.0690 |
| VASP | r2scan+rvv10 | 600 | Sn4Br8 | 31.122 | 6 | −211.87918 | 0.029 | 0.0049 |
| VASP | r2scan+rvv10 | 600 | Sn4Br8 | 31.122 | 18 | −211.85455 | 0.065 | 0.0172 |
| VASP | r2scan+rvv10 (spin) | 500 | Br6Gd1Sc1 | 37.373 | 10 | −148.26413 |  | 0.0545 |
| VASP | r2scan+rvv10 (spin) | 600 | Br6Gd1Sc1 | 32.891 | 7 | −148.41869 | −0.034 | 0.0078 |
| VASP | r2scan+rvv10 (spin) | 600 | Br6Gd1Sc1 | 32.801 | 8 | −148.41467 | 0.003 | 0.0025 |
| VASP | r2scan+rvv10 (spin) | 500 | Br12Gd2Sc2 | 32.801 | 6 | −296.78933 |  | 0.0053 |
| VASP | r2scan+rvv10 (spin) | 500 | Br6Gd1Sc1 | 32.801 | 11 | −148.39462 |  | 0.0033 |
| VASP | r2scan+rvv10 (spin) | 500 | Br6Gd1Sc1 | 32.801 | 10 | −148.39558 |  | 0.0033 |
| VASP | r2scan+rvv10 (spin) | 500 | Br12Gd2Sc2 | 32.801 | 8 | −296.78919 |  | 0.0045 |
| VASP | r2scan+rvv10 (spin) | 500 | Br6Gd1Sc1 | 32.801 | 12 | −148.39452 |  | 0.0031 |
| VASP | r2scan+rvv10 (spin) | 600 | Br6Gd1Sc1 | 32.801 | 33 | −148.41973 | −0.009 | 0.0035 |
| VASP | r2scan+rvv10 (spin) | 500 | Br6Gd1Sc1 | 37.373 | 22 | −148.26437 |  | 0.0548 |
| VASP | r2scan+rvv10 (spin) | 500 | Br12Gd2Sc2 | 37.373 | 14 | −296.53026 |  | 0.0527 |
| VASP | r2scan+rvv10 (spin) | 500 | Br6Gd1Sc1 | 37.373 | 24 | −148.26436 |  | 0.0548 |
| VASP | r2scan+rvv10 | 600 | O1H2 | 650.000 | 1 | −15.06425 | −0.002 | 0.0013 |
| VASP | r2scan+rvv10 | 600 | O1H2 | 650.000 | 1 | −15.06427 | −0.002 | 0.0012 |
| VASP | r2scan+rvv10 | 600 | H1Br1 | 975.000 | 1 | −16.70240 | −0.000 | 0.0005 |
| VASP | r2scan+rvv10 (spin, 4f in the core) | 500 | Br2H4Ho2O4 | 12.796 | 13 | −154.87197 |  | 0.3531 |
| VASP | r2scan+rvv10 (4f in the core) | 600 | Br2H4Ho2O4 | 12.326 | 10 | −154.93800 | 0.076 | 0.0293 |
| VASP | r2scan+rvv10 (4f in the core) | 600 | Br2H4Ho2O4 | 12.326 | 44 | −154.93966 | 0.005 | 0.0290 |
| VASP | r2scan+rvv10 (spin) | 500 | Gd2O2H2Br4 | 21.357 | 13 | −172.97777 |  | 0.1292 |
| VASP | r2scan+rvv10 (spin) | 600 | Gd2O2H2Br4 | 20.347 | 8 | −173.03779 | −0.003 | 0.0049 |
| VASP | r2scan+rvv10 (spin) | 500 | Gd2O2H2Br4 | 20.347 | 10 | −173.00604 |  | 0.0644 |
| VASP | r2scan+rvv10 (spin) | 500 | Gd2O2H2Br4 | 20.347 | 10 | −173.00583 |  | 0.0651 |
| VASP | r2scan+rvv10 (spin) | 500 | Gd4O4H4Br8 | 20.347 | 8 | −346.01684 |  | 0.0645 |
| VASP | r2scan+rvv10 (spin) | 500 | Gd2O2H2Br4 | 20.347 | 12 | −173.00612 |  | 0.0612 |
| VASP | r2scan+rvv10 (spin) | 600 | Gd2O2H2Br4 | 20.347 | 33 | −173.03918 | −0.040 | 0.0056 |
